# Adsorption by DFT for S235: Fr5Hg

Its self-consistent runs, the preliminary ones and those for corrections included. Energies and band edges depend on the cutoff and k-points, and different programs and functionals share no zero. A gap that is reported also takes in k-points off these meshes
| Program | Functional | Cutoff (eV) | Cell | Å³/atom | k-points | Energy (eV) | Band edges on its mesh (eV) | Pressure (GPa) | Largest force (eV/Å) |
| --- | --- | --- | --- | --- | --- | --- | --- | --- | --- |
| Our DFT code | r2scan+rvv10 | 500 | Fr10Hg2 | 87.289 | 7 | −174857.69965 |  | 0.019 | 0.0414 |
| Our DFT code | r2scan+rvv10 | 500 | Fr10Hg2 | 87.534 | 22 | −174857.79981 |  | −0.010 | 0.0020 |
| Our DFT code | r2scan+rvv10 | 500 | Fr10Hg2 | 87.534 | 22 | −174857.78572 |  | 0.004 | 0.0055 |
| Our DFT code | r2scan+rvv10 | 500 | Fr10Hg2 | 87.534 | 51 | −174857.75728 |  | 0.005 | 0.0082 |
| Our DFT code | r2scan+rvv10 | 500 | Fr10Hg2 | 241.131 | 8 | −174856.19812 |  | −0.019 | 0.0625 |
| Our DFT code | r2scan+rvv10 | 500 | Fr10Hg2 | 241.131 | 8 | −174856.21195 |  | −0.027 | 0.0553 |
| Our DFT code | r2scan+rvv10 | 500 | Fr10Hg2 | 241.131 | 8 | −174856.21198 |  | −0.027 | 0.0551 |
| Our DFT code | r2scan+rvv10 | 500 | Fr10Hg2O1 | 222.583 | 3 | −175424.73074 |  | −0.064 | 0.3119 |
| Our DFT code | r2scan+rvv10 | 500 | Fr10Hg2 | 241.131 | 3 | −174856.25000 |  | −0.030 | 0.0595 |
| Our DFT code | r2scan+rvv10 | 500 | Fr10Hg2O1 | 222.583 | 3 | −175424.71327 |  | −0.054 | 0.3096 |
| Our DFT code | r2scan+rvv10 | 500 | Fr10Hg2 | 241.131 | 3 | −174856.25001 |  | −0.030 | 0.0593 |
| Our DFT code | r2scan+rvv10 | 500 | Fr10Hg2O1 | 222.583 | 3 | −175424.76702 |  | −0.045 | 0.2454 |
| Our DFT code | r2scan+rvv10 | 500 | Fr10Hg2O1 | 222.583 | 3 | −175424.77013 |  | −0.046 | 0.2491 |
| Our DFT code | r2scan+rvv10 | 500 | Fr10Hg2O1 | 222.583 | 3 | −175424.74847 |  | −0.046 | 0.2962 |
| Our DFT code | r2scan+rvv10 | 500 | Fr10Hg2O1 | 222.583 | 3 | −175424.01106 |  | −0.097 | 0.1863 |
| Our DFT code | r2scan+rvv10 | 500 | Fr10Hg2O1 | 222.583 | 6 | −175424.72729 |  | −0.039 | 0.0708 |
| Our DFT code | r2scan+rvv10 | 500 | Fr10Hg2 | 241.131 | 6 | −174856.19876 |  | −0.028 | 0.0645 |
| Our DFT code | r2scan+rvv10 | 500 | Fr10Hg2O1 | 222.583 | 6 | −175424.70785 |  | −0.043 | 0.1147 |
| Our DFT code | r2scan+rvv10 | 500 | Fr10Hg2 | 241.131 | 6 | −174856.19869 |  | −0.028 | 0.0647 |
| Our DFT code | r2scan+rvv10 | 500 | Fr10Hg2O1 | 222.583 | 6 | −175424.72862 |  | −0.044 | 0.0621 |
| Our DFT code | r2scan+rvv10 | 500 | Fr10Hg2O1 | 222.583 | 6 | −175424.73611 |  | −0.083 | 0.1067 |
| Our DFT code | r2scan+rvv10 | 500 | Fr10Hg2O1 | 222.583 | 6 | −175424.73815 |  | −0.081 | 0.1071 |
| Our DFT code | r2scan+rvv10 | 500 | Fr10Hg2O1 | 222.583 | 6 | −175424.22993 |  | −0.070 | 0.0897 |
| Our DFT code | r2scan+rvv10 | 500 | Fr10Hg2O1 | 222.583 | 10 | −175424.20393 |  | −0.070 | 0.0889 |
| Our DFT code | r2scan+rvv10 | 500 | Fr10Hg2 | 241.131 | 10 | −174856.21867 |  | −0.023 | 0.0596 |
| Our DFT code | r2scan+rvv10 | 500 | Fr10Hg2 | 241.131 | 6 | −174856.19920 |  | −0.030 | 0.0636 |
| Our DFT code | r2scan+rvv10 | 500 | Fr10Hg2O2C1H1 | 180.849 | 3 | −176261.09631 |  | 0.014 | 0.3863 |
| Our DFT code | r2scan+rvv10 | 500 | Fr10Hg2O2C1H1 | 180.849 | 3 | −176261.34167 |  | 0.038 | 0.5243 |
| Our DFT code | r2scan+rvv10 | 500 | Fr10Hg2O2C1H1 | 180.849 | 3 | −176261.28900 |  | 0.021 | 0.6832 |
| Our DFT code | r2scan+rvv10 | 500 | Fr10Hg2O2C1H1 | 180.849 | 6 | −176261.36572 |  | −0.002 | 0.0632 |
| Our DFT code | r2scan+rvv10 | 500 | Fr10Hg2O2C1H1 | 180.849 | 6 | −176261.37636 |  | −0.020 | 0.0592 |
| Our DFT code | r2scan+rvv10 | 500 | Fr10Hg2O2C1H1 | 180.849 | 10 | −176261.41535 |  | −0.016 | 0.0590 |
| Our DFT code | r2scan+rvv10 | 500 | Fr10Hg2 | 241.131 | 10 | −174856.21861 |  | −0.023 | 0.0598 |
| Our DFT code | r2scan+rvv10 | 500 | Fr10Hg2 | 241.131 | 6 | −174856.19944 |  | −0.030 | 0.0635 |
| Our DFT code | r2scan+rvv10 | 500 | O1H2 | 650.000 | 1 | −599.93122 | −7.5152 −0.2824 | −0.000 | 0.0027 |
| Our DFT code | r2scan+rvv10 | 500 | H2 | 975.000 | 1 | −31.80139 | −10.7587 0.1264 | 0.000 | 0.0089 |
| Our DFT code | r2scan+rvv10 | 500 | O1C1 | 975.000 | 1 | −817.71846 | −9.3263 −1.5222 | 0.000 | 0.0030 |
